# Excerpts of the magnetic runs: Ga3CoCl6 (part 3 of 5)

These runs are our DFT code's, and start from VASP's structure. Unless another functional is named they are based on r²SCAN, with a Hubbard U where the polymorph has one.

The nominal charges in Ga3CoCl6 are Ga +1, Co +3 and Cl -1.

Peaks in that Monte Carlo, polymorph S299
spins  peak of m's variance (K)  maximum of smoothed C (K)  its height (k_B a spin)
432    1.06                      0.92                       1.55
1024   0.92                      1.14                       1.61
3456   0.87                      0.988                      1.62
peak of m's variance for 8 sets of couplings drawn from the fit's errors, each cooled through half as many temperatures, 432 spins (K): 1.3, 1.17, 1.0, 0.89, 0.98, 1.07, 0.89, 0.9
their standard deviation (K): 0.15
m at the lowest temperature (0.177 K), from the smallest cell to the largest: 0.542, 0.538, 0.515
the largest cell's strongest wavevector at the 23 temperatures below the peak: 0 0 0 at 23
its highest m there: 0.515, too low to establish an order with one wavevector

Our DFT code, high-frequency dielectric tensor by linear response in HSE06, polymorph S299, and the hybrid's share of exact exchange
  3.549   -0.010    0.050
 -0.010    3.606   -0.000
  0.050   -0.000    3.548
3 / trace = 3 / 10.703 = 0.28
Our DFT code warned that the k-mesh looks too coarse for this response.

On the structure relaxed in r2SCAN+EpsX+D4, polymorph S299 (30 atoms, P1, 25.331 Å³ an atom). The gaps are between the points of a coarse k-mesh, and so are upper limits
method and order                E (eV)        gap (eV)  net moment (μB)  moments (μB)
r2SCAN+EpsX+D4, lowest order    -69023.35333  5.052     0.0              Co -0.00,+2.67,-2.66
r2SCAN+EpsX+D4, parallel spins  -69023.34651  4.924     6.0              Co +0.00,+2.67,+2.67
HSE06+D4, lowest order          -68902.11535  3.455     0.0              Co -0.00,+2.61,-2.60

The lowest order's own cell after that relaxation, and its moments over 0.3 μB, polymorph S299
a =   9.1294   0.0137  -0.0073  (Å; length 9.129)
b =  -1.8317   9.1011   0.0005  (Å; length 9.284)
c =  -1.8555  -1.2641   9.1449  (Å; length 9.417)
element  fractional position   moment (μB)
Co       0.8860 0.3542 0.6603  +2.67
Co       0.9473 0.6669 0.4708  -2.66

Starting structure, polymorph S447, from a relaxation in r²SCAN+rVV10 that didn't meet its tolerances
atoms  volume (Å³ an atom)
30     26.263

Our DFT code, linear response in r²SCAN+U, polymorph S447, in a first state, with U in = Co 4.0 eV, cell repeated 1×1×1
Crystal: 30 atoms, lattice volume = 787.899 Å³
Co (atom 18 and its equivalents): n₀ = 8.2034, χ₀ = -0.4992 eV⁻¹, χ = -0.0940 eV⁻¹, U = 8.638 eV
Co (atom 19 and its equivalents): n₀ = 7.2433, χ₀ = -0.0823 eV⁻¹, χ = -0.0610 eV⁻¹, U = 4.240 eV
Co (atom 20 and its equivalents): n₀ = 7.2477, χ₀ = -0.0819 eV⁻¹, χ = -0.0608 eV⁻¹, U = 4.239 eV

Our DFT code, linear response in r²SCAN+U, polymorph S447, in the lowest state of the search below, with U in = Co 5.71 eV, cell repeated 1×1×1
Crystal: 30 atoms, lattice volume = 787.899 Å³
Co (atom 18 and its equivalents): n₀ = 8.2407, χ₀ = -0.4716 eV⁻¹, χ = -0.0930 eV⁻¹, U = 8.634 eV
Co (atom 19 and its equivalents): n₀ = 7.2009, χ₀ = -0.0624 eV⁻¹, χ = -0.0497 eV⁻¹, U = 4.113 eV
Co (atom 20 and its equivalents): n₀ = 7.2055, χ₀ = -0.0626 eV⁻¹, χ = -0.0498 eV⁻¹, U = 4.113 eV

U by element, polymorph S447. The U used comes from the state before the last search, as the mean over that element's sites, and the last column is how far it moves when recalculated in that search's lowest state
element  U used (eV)  from             change (eV)
Co       5.71         linear response  -0.09

Occupation-matrix control in r²SCAN+U, polymorph S447, Co with 6 electrons on one of the cell's three Co ions, over which the whole cell's energy is shared, while the others start as they last ended: 9 of 9 starts converged, and the lowest 9 end within 1 meV an ion of each other
above lowest (eV an ion)  gap (eV)  moments (μB)
0.0000                    3.34      Co |m| 0.02 to 2.68

Occupation-matrix control in r²SCAN+U, polymorph S447, Co with 7 electrons on two of the cell's three Co ions, over which the whole cell's energy is shared, while the others start as they last ended: 12 of 12 starts converged (the shell has 10 high-spin fillings), and the lowest 10 are listed
start                            above lowest (eV an ion)  gap (eV)  moments (μB)
↑ z2 xz yz x2-y2 xy, ↓ x2-y2 xy  0.0000                    3.32      Co |m| 0.01 to 2.68
↑ z2 xz yz x2-y2 xy, ↓ yz xy     0.0000                    3.32      Co |m| 0.00 to 2.68
↑ z2 xz yz x2-y2 xy, ↓ z2 xz     0.0000                    3.32      Co |m| 0.01 to 2.68
↑ z2 xz yz x2-y2 xy, ↓ xz yz     0.0000                    3.32      Co |m| 0.01 to 2.68
↑ z2 xz yz x2-y2 xy, ↓ z2 yz     0.0000                    3.32      Co |m| 0.00 to 2.68
↑ z2 xz yz x2-y2 xy, ↓ xz x2-y2  0.3055                    3.31      Co |m| 0.02 to 2.71
↑ z2 xz yz x2-y2 xy, ↓ z2 xy     0.3814                    3.20      Co |m| 0.04 to 2.72
↑ z2 xz yz x2-y2 xy, ↓ z2 x2-y2  0.4913                    3.25      Co |m| 0.03 to 2.74
↑ z2 xz yz x2-y2 xy, ↓ xz xy     0.5675                    2.78      Co |m| 0.02 to 2.71
↑ z2 xz yz x2-y2 xy, ↓ yz x2-y2  0.5744                    3.15      Co |m| 0.08 to 2.72

Our DFT code, U-ramping in r²SCAN+U, polymorph S447 (some columns)
ramp step   1: up U = 0.0000 eV  F+E_penalty+E_count = -69040.93587403 eV  (n_scf = 40, accepted)
ramp step   2: up U = 0.2500 eV  F+E_penalty+E_count = -69040.65146425 eV  (n_scf = 21, accepted)
ramp step   3: up U = 0.5000 eV  F+E_penalty+E_count = -69040.37036698 eV  (n_scf = 21, accepted)
ramp step   4: up U = 1.0000 eV  F+E_penalty+E_count = -69039.81764056 eV  (n_scf = 26, accepted)
ramp step   5: up U = 1.5000 eV  F+E_penalty+E_count = -69039.27694493 eV  (n_scf = 27, accepted)
ramp step   6: up U = 2.2500 eV  F+E_penalty+E_count = -69038.48727353 eV  (n_scf = 32, accepted)
ramp step   7: up U = 3.0000 eV  F+E_penalty+E_count = -69037.72195323 eV  (n_scf = 34, accepted)
ramp step   8: up U = 3.7500 eV  F+E_penalty+E_count = -69036.97971865 eV  (n_scf = 35, accepted)
ramp step   9: up U = 4.5000 eV  F+E_penalty+E_count = -69036.25939735 eV  (n_scf = 38, accepted)
ramp step  10: up U = 5.2500 eV  F+E_penalty+E_count = -69035.55985540 eV  (n_scf = 37, accepted)
ramp step  11: up U = 5.7100 eV  F+E_penalty+E_count = -69035.14060325 eV  (n_scf = 36, accepted)

The routes to the ground state at that U, polymorph S447. Each is named for its start, which the run is free to leave. The fillings tried have the nominal charge's count of electrons, or one within an electron of it. Where none of them beat the state that the search began with, an element's lowest filling is that state's
route                          E (eV)        gap (eV)  moments (μB)
lowest of all                  -69035.1406   3.32      Co -0.01,+2.68,+2.68
each element's lowest filling  -69035.1406   3.323     Co -0.00,+2.68,+2.68
Our code's search              -69035.14056  3.322     Co -0.01,+2.68,+2.68
U-ramping                      -69035.1406   3.32      Co -0.01,+2.68,+2.68

Unlike fillings after relaxation of the cell and atoms in r²SCAN+U+D4, polymorph S447. The spin orders are calculated on filling 1
state      atoms  volume (Å³ an atom)  space group  E (eV)        gap (eV)  moments (μB)
filling 1  30     27.381               P1           -69037.97651  3.369     Co -0.01,+2.71,+2.72
filling 2  30     27.188               P1           -69035.8634   2.135     Co -0.10,+0.94,+0.95

The same in HSE06+D4, polymorph S447
state      E (eV)        gap (eV)  moments (μB)
filling 1  -68901.87889  3.355     Co +0.00,+2.64,+2.65
filling 2  -68899.81225  2.372     Co -0.00,+0.93,+0.93

The primitive cell to which the supercells and wavevectors below refer, and its spins, polymorph S447
a =   9.2803   0.0755   0.2384  (Å; length 9.284)
b =  -0.7328   9.4684  -0.1186  (Å; length 9.497)
c =  -1.7175  -3.2393   9.3321  (Å; length 10.027)
element  fractional position   moment (μB)
Co       0.3277 0.6413 0.1005  +2.71
Co       0.5949 0.3797 0.1005  +2.72

Collinear spin orders in r²SCAN+U, polymorph S447: the lowest 14 of 22, each against parallel spins in its own supercell (rows of the matrix on the primitive cell)
supercell    spins   above parallel (meV a primitive cell)  gap (eV)
100/010/002  uddu    -0.849                                 3.38
100/010/003  ududdu  -0.847                                 3.38
100/010/001  ud      -0.845                                 3.39
100/030/001  ududdu  -0.802                                 3.39
100/011/002  uddu    -0.790                                 3.38
100/020/001  uddu    -0.782                                 3.39
300/010/001  ududdu  -0.761                                 3.39
101/010/002  uddu    -0.728                                 3.39
200/010/001  uddu    -0.720                                 3.38
101/011/002  uddu    -0.717                                 3.38
110/020/001  uddu    -0.708                                 3.38
300/010/001  uududd  -0.410                                 3.39
100/030/001  uuuddd  -0.311                                 3.39
100/010/003  uududd  -0.282                                 3.37

The order that is called the lowest from here on, polymorph S447
ud in 100/010/001
It lies 0.004 meV a primitive cell above uddu in 100/010/002, and is taken because a near-tie goes to the earlier supercell in a fixed list, and to parallel spins.

Heisenberg fit, E = −Σ J s·s′ over pairs of unit spins within 10.75 Å, polymorph S447: 22 orders, rms energy 0.571 meV, rms miss of an order that is left out 0.006 meV
pair   distance (Å)  pairs a cell  J (meV)  error (meV)
Co–Co  3.63–3.63     1             -0.330   0.001
Co–Co  7.08–7.08     1             -0.065   0.001
Co–Co  7.28–7.28     1             -0.012   0.001
Co–Co  9.28–9.28     2             -0.008   0.000
Co–Co  9.50–9.50     2             0.003    0.000
Co–Co  10.03–10.05   3             -0.002   0.000
Co–Co  10.10–10.10   1             -0.014   0.001
Co–Co  10.26–10.26   1             0.000    0.001
Co–Co  10.69–10.69   1             -0.000   0.001

Our DFT code, HSE06, polymorph S447, the lowest order, run in supercell 100/010/002
Crystal: 60 atoms, lattice volume = 1642.836 Å³
Magnetization: 0.0000 μB (294.0000 up, 294.0000 down)
Absolute magnetization: 12.0528 μB (∫|ρ↑−ρ↓|, with the PAW one-centre terms)
E sigma→0 (E₀):  -137791.137922 eV

Our DFT code, HSE06, polymorph S447, a rival (uddu in 100/010/002), run in supercell 100/010/002
Crystal: 60 atoms, lattice volume = 1642.836 Å³
Magnetization: 0.0000 μB (294.0000 up, 294.0000 down)
Absolute magnetization: 12.0543 μB (∫|ρ↑−ρ↓|, with the PAW one-centre terms)
E sigma→0 (E₀):  -137791.137970 eV

That rival above the lowest order, polymorph S447. It is the closest among the orders that fit one supercell with the lowest, kept their moments before the hybrid and differ from it in the fitted pairs' alignments. The hybrid's difference is rounded to a hundredth of a meV
functional  meV a primitive cell
r²SCAN+U    -0.004
HSE06       -0.020

Classical Monte Carlo on the fitted couplings, without anisotropy, polymorph S447. The order parameter m is the root of the spins' share in their strongest wavevector, and the other columns are the largest cell's. χ is from the net moment's mean square with nothing subtracted, so in a cell with a net moment it grows with the cell
T (K)  m, 432 spins  m, 1024 spins  m, 3456 spins  C (k_B a spin)  χ (μB/T a spin)  net moment / saturation  wavevector
0.061  0.891         0.893          0.894          1.04            0.338            0.002                    0 0 0.5
0.081  0.869         0.872          0.855          1.10            0.352            0.002                    0 0 0.5
0.107  0.794         0.833          0.842          0.97            0.352            0.002                    0 0 0.5
0.143  0.687         0.656          0.710          1.06            0.346            0.003                    0 0 0.5
0.189  0.614         0.622          0.650          1.23            0.356            0.003                    0 0 0.5
0.251  0.557         0.517          0.498          1.08            0.349            0.004                    0 0 0.417
0.333  0.457         0.364          0.328          1.45            0.324            0.004                    0 0 0.417
0.442  0.285         0.208          0.125          1.02            0.416            0.005                    0 0 0.417
0.587  0.217         0.157          0.094          0.84            0.368            0.006                    0 0 0.25
0.779  0.192         0.136          0.080          0.52            0.396            0.007                    0 0 0.417

Peaks in that Monte Carlo, polymorph S447
spins  peak of m's variance (K)  maximum of smoothed C (K)  its height (k_B a spin)
432    0.14                      0.333                      1.23
1024   0.29                      0.27                       1.32
3456   0.2                       0.333                      1.39
peak of m's variance for 8 sets of couplings drawn from the fit's errors, each cooled through half as many temperatures, 432 spins (K): 0.23, 0.2, 0.17, 0.11, 0.13, 0.11, 0.3, 0.27
their standard deviation (K): 0.07
m at the lowest temperature (0.0347 K), from the smallest cell to the largest: 0.946, 0.946, 0.949
the largest cell's strongest wavevector at the 25 temperatures below the peak: 0 0 0.5 at 25
its highest m there: 0.950

The lowest order after its own relaxation in r²SCAN+U+D4, polymorph S447
state         atoms  volume (Å³ an atom)  space group  E (eV)        gap (eV)  moments (μB)
lowest order  30     27.381               P1           -69037.97736  3.393     Co -0.02,+2.71,-2.72


Our DFT code, the lowest of the runs with spin–orbit coupling, polymorph S447. Fully relativistic potentials give this energy a zero of its own.
  R²SCAN+U gives a shell that isn't half full too little orbital moment, in an f shell by several times, so its orbital and total
  moments here are unreliable
Magnetization: |M| = 0.0002 μB,  M = (-0.0001, -0.0000, +0.0002) μB
E sigma→0 (E₀):  -69002.520633 eV
--- Hubbard shell moments (per corrected site; Tr N in electrons; μ in μ_B) ---
  shell 0 (Co): Tr N=8.2336  μ_S=(+0.0007, +0.0264, -0.0082)  μ_L=(+0.0002, +0.0016, -0.0004)  μ=(+0.0009, +0.0280, -0.0086)
  shell 1 (Co): Tr N=7.1822  μ_S=(-0.0702, -2.6674, +0.8282)  μ_L=(-0.0030, -0.0933, +0.0326)  μ=(-0.0732, -2.7608, +0.8608)
  shell 2 (Co): Tr N=7.1863  μ_S=(+0.0700, +2.6652, -0.8273)  μ_L=(+0.0015, +0.0962, -0.0239)  μ=(+0.0715, +2.7613, -0.8512)



Our DFT code, high-frequency dielectric tensor by linear response in HSE06, polymorph S447, and the hybrid's share of exact exchange
  3.283   -0.137   -0.026
 -0.137    3.357    0.028
 -0.026    0.028    3.249
3 / trace = 3 / 9.889 = 0.303
Our DFT code warned that the k-mesh looks too coarse for this response.

On the structure relaxed in r2SCAN+EpsX+D4, polymorph S447 (30 atoms, P1, 27.035 Å³ an atom). The gaps are between the points of a coarse k-mesh, and so are upper limits
method and order                E (eV)        gap (eV)  net moment (μB)  moments (μB)
r2SCAN+EpsX+D4, lowest order    -69021.67148  5.412     0.0              Co -0.00,+2.69,-2.69
r2SCAN+EpsX+D4, parallel spins  -69021.67111  5.378     6.0              Co -0.00,+2.69,+2.69
HSE06+D4, lowest order          -68901.91243  3.472     0.0              Co -0.00,+2.63,-2.63

The lowest order's own cell after that relaxation, and its moments over 0.3 μB, polymorph S447
a =   9.2079   0.0667   0.2380  (Å; length 9.211)
b =  -0.7357   9.4038  -0.1112  (Å; length 9.433)
c =  -1.7021  -3.2080   9.3486  (Å; length 10.029)
element  fractional position   moment (μB)
Co       0.3286 0.6394 0.0988  +2.69
Co       0.5972 0.3811 0.1025  -2.69

Starting structure, polymorph S8 (state F3-1), as r²SCAN+rVV10 relaxed it
atoms  volume (Å³ an atom)
40     25.431

Our DFT code, linear response in r²SCAN+U, polymorph S8, in a first state, with U in = Co 4.0 eV, cell repeated 1×1×1
Crystal: 40 atoms, lattice volume = 1017.239 Å³
Co (atom 24 and its equivalents): n₀ = 8.0634, χ₀ = -0.4619 eV⁻¹, χ = -0.1033 eV⁻¹, U = 7.511 eV
Co (atom 25 and its equivalents): n₀ = 8.1738, χ₀ = -0.5124 eV⁻¹, χ = -0.0969 eV⁻¹, U = 8.369 eV
Co (atom 26 and its equivalents): n₀ = 7.2334, χ₀ = -0.0803 eV⁻¹, χ = -0.0599 eV⁻¹, U = 4.244 eV
Co (atom 27 and its equivalents): n₀ = 7.2556, χ₀ = -0.0870 eV⁻¹, χ = -0.0632 eV⁻¹, U = 4.330 eV

Our DFT code, linear response in r²SCAN+U, polymorph S8, in the lowest state of an earlier search, with U in = Co 6.11 eV, cell repeated 1×1×1
Crystal: 40 atoms, lattice volume = 1017.239 Å³
Co (atom 24 and its equivalents): n₀ = 7.9959, χ₀ = -0.3059 eV⁻¹, χ = -0.0962 eV⁻¹, U = 7.121 eV
Co (atom 25 and its equivalents): n₀ = 8.0923, χ₀ = -0.3792 eV⁻¹, χ = -0.1039 eV⁻¹, U = 6.985 eV
Co (atom 26 and its equivalents): n₀ = 7.1853, χ₀ = -0.0578 eV⁻¹, χ = -0.0468 eV⁻¹, U = 4.078 eV
Co (atom 27 and its equivalents): n₀ = 7.2040, χ₀ = -0.0628 eV⁻¹, χ = -0.0496 eV⁻¹, U = 4.210 eV

Our DFT code, linear response in r²SCAN+U, polymorph S8, in the lowest state of the search below, with U in = Co 5.6 eV, cell repeated 1×1×1
Crystal: 40 atoms, lattice volume = 1017.239 Å³
Co (atom 24 and its equivalents): n₀ = 8.0186, χ₀ = -0.3423 eV⁻¹, χ = -0.0988 eV⁻¹, U = 7.202 eV
Co (atom 25 and its equivalents): n₀ = 8.1334, χ₀ = -0.4328 eV⁻¹, χ = -0.1041 eV⁻¹, U = 7.292 eV
Co (atom 26 and its equivalents): n₀ = 7.1960, χ₀ = -0.0625 eV⁻¹, χ = -0.0497 eV⁻¹, U = 4.118 eV
Co (atom 27 and its equivalents): n₀ = 7.2155, χ₀ = -0.0678 eV⁻¹, χ = -0.0527 eV⁻¹, U = 4.239 eV

U by element, polymorph S8. The U used comes from the state before the last search, as the mean over that element's sites, and the last column is how far it moves when recalculated in that search's lowest state
element  U used (eV)  from             change (eV)
Co       5.6          linear response  0.11

Occupation-matrix control in r²SCAN+U, polymorph S8, Co with 6 electrons on two of the cell's four Co ions, over which the whole cell's energy is shared, while the others start as they last ended: 9 of 9 starts converged (the shell has 5 high-spin fillings), and the lowest 9 are listed
start                         above lowest (eV an ion)  gap (eV)  moments (μB)
↑ xz yz x2-y2 xy, ↓ yz xy     0.0000                    1.98      Co |m| 0.73 to 2.70
↑ xz yz x2-y2, ↓ xz yz x2-y2  0.0111                    1.97      Co |m| 0.04 to 2.70
↑ xz yz xy, ↓ xz yz xy        0.0682                    2.87      Co |m| 0.01 to 2.70
↑ z2 xz yz x2-y2 xy, ↓ xz     0.2348                    0.62      Co |m| 0.76 to 2.70
↑ z2 xz yz x2-y2 xy, ↓ xy     0.2349                    0.62      Co |m| 0.77 to 2.70
↑ z2 xz yz x2-y2 xy, ↓ z2     0.2349                    0.62      Co |m| 0.73 to 2.70
↑ z2 xz yz x2-y2 xy, ↓ x2-y2  0.3066                    0.75      Co |m| 0.76 to 2.70
↑ z2 xz yz x2-y2 xy, ↓ yz     0.3069                    0.75      Co |m| 0.76 to 2.70
↑ xz yz x2-y2 xy, ↓ xz yz     0.3070                    0.75      Co |m| 0.74 to 2.70

Occupation-matrix control in r²SCAN+U, polymorph S8, Co with 7 electrons on two of the cell's four Co ions, over which the whole cell's energy is shared, while the others start as they last ended: 12 of 12 starts converged (the shell has 10 high-spin fillings), and the lowest 10 are listed
start                            above lowest (eV an ion)  gap (eV)  moments (μB)
↑ z2 xz yz x2-y2 xy, ↓ xz yz     0.0000                    1.98      Co |m| 0.74 to 2.70
↑ z2 xz yz x2-y2 xy, ↓ x2-y2 xy  0.0000                    1.98      Co |m| 0.74 to 2.70
↑ z2 xz yz x2-y2 xy, ↓ z2 yz     0.0000                    1.98      Co |m| 0.74 to 2.70
↑ z2 xz yz x2-y2 xy, ↓ z2 xy     0.2900                    2.01      Co |m| 0.73 to 2.72
↑ z2 xz yz x2-y2 xy, ↓ xz x2-y2  0.4501                    1.98      Co |m| 0.73 to 2.73
↑ z2 xz yz x2-y2 xy, ↓ z2 xz     0.4505                    1.98      Co |m| 0.73 to 2.73
↑ z2 xz yz x2-y2 xy, ↓ z2 x2-y2  0.4719                    2.00      Co |m| 0.72 to 2.76
↑ z2 xz yz x2-y2 xy, ↓ yz x2-y2  0.4843                    2.00      Co |m| 0.71 to 2.73
↑ z2 xz yz x2-y2 xy, ↓ xz xy     0.5923                    1.98      Co |m| 0.73 to 2.69
↑ z2 xz yz x2-y2 xy, ↓ yz xy     0.5926                    2.02      Co |m| 0.72 to 2.69

Our DFT code, U-ramping in r²SCAN+U, polymorph S8 (some columns)
ramp step   1: up U = 0.0000 eV  F+E_penalty+E_count = -92055.58962045 eV  (n_scf = 44, accepted)
ramp step   2: up U = 0.2500 eV  F+E_penalty+E_count = -92055.13181456 eV  (n_scf = 22, accepted)
ramp step   3: up U = 0.5000 eV  F+E_penalty+E_count = -92054.67836017 eV  (n_scf = 24, accepted)
ramp step   4: up U = 1.0000 eV  F+E_penalty+E_count = -92053.78397746 eV  (n_scf = 29, accepted)
ramp step   5: up U = 1.5000 eV  F+E_penalty+E_count = -92052.90561076 eV  (n_scf = 31, accepted)
ramp step   6: up U = 2.2500 eV  F+E_penalty+E_count = -92051.61671241 eV  (n_scf = 36, accepted)
ramp step   7: up U = 3.0000 eV  F+E_penalty+E_count = -92050.36073982 eV  (n_scf = 45, accepted)
ramp step   8: up U = 3.7500 eV  F+E_penalty+E_count = -92049.13635432 eV  (n_scf = 54, accepted)
ramp step   9: up U = 4.5000 eV  F+E_penalty+E_count = -92047.94265625 eV  (n_scf = 63, accepted)
ramp step  10: up U = 5.2500 eV  F+E_penalty+E_count = — eV  (n_scf = 90, rejected: unconverged)
ramp step  11: up U = 4.8750 eV  F+E_penalty+E_count = -92047.35751219 eV  (n_scf = 62, accepted)
ramp step  12: up U = 5.2500 eV  F+E_penalty+E_count = — eV  (n_scf = 90, rejected: unconverged)
ramp step  13: up U = 5.0625 eV  F+E_penalty+E_count = -92047.06899655 eV  (n_scf = 42, accepted)
ramp step  14: up U = 5.2500 eV  F+E_penalty+E_count = -92046.78477836 eV  (n_scf = 38, accepted)
(the later steps, up to the full U, are left out; the next table has where the ramp ended)

The routes to the ground state at that U, polymorph S8. Each is named for its start, which the run is free to leave. The fillings tried have the nominal charge's count of electrons, or one within an electron of it. Where none of them beat the state that the search began with, an element's lowest filling is that state's
route                          E (eV)        gap (eV)  moments (μB)
lowest of all                  -92046.3811   1.977     Co +0.98,+0.74,+2.70,+2.64
each element's lowest filling  -92046.38102  1.977     Co +0.98,+0.72,+2.70,+2.64
Our code's search              -92046.25447  1.989     Co +0.98,+0.73,+2.70,+2.64
U-ramping                      -92046.26729  2.551     Co +0.01,+0.74,+2.70,+2.64

Unlike fillings after relaxation of the cell and atoms in r²SCAN+U+D4, polymorph S8. The spin orders are calculated on filling 2
state      atoms  volume (Å³ an atom)  space group  E (eV)        gap (eV)  moments (μB)
filling 1  40     26.903               P1           -92050.37054  1.189     Co +1.38,+1.35,+2.72,+2.68 Ga |m| 0.00 to 0.12
filling 2  40     27.075               P1           -92050.67007  1.457     Co +1.91,+1.32,+2.73,+2.67
filling 3  40     26.738               P1           -92048.24155  1.178     Co +1.38,+1.35,+0.94,+0.92 Ga |m| 0.00 to 0.13

The same in HSE06+D4, polymorph S8
state      E (eV)        gap (eV)  moments (μB)
filling 2  -91867.97743  2.297     Co +1.89,+0.05,+2.67,+2.60
filling 1  -91868.4984   3.057     Co -0.03,+0.06,+2.66,+2.61
filling 3  -91866.4192   2.326     Co -0.04,+0.02,+0.93,+0.91

The primitive cell to which the supercells and wavevectors below refer, and its spins, polymorph S8
a =  10.5422   0.0798  -0.0027  (Å; length 10.542)
b =  -4.2057  10.0798   0.1148  (Å; length 10.923)
c =  -2.5684  -4.5563  10.1095  (Å; length 11.382)
element  fractional position   moment (μB)
Co       0.8347 0.5910 0.2451  +1.91
Co       0.1415 0.3734 0.7604  +1.32
Co       0.3780 0.0602 0.1202  +2.73
Co       0.2245 0.9396 0.3494  +2.67

Collinear spin orders in r²SCAN+U, polymorph S8: the lowest 14 of 21, each against parallel spins in its own supercell (rows of the matrix on the primitive cell)
supercell    spins     above parallel (meV a primitive cell)  gap (eV)
100/010/002  ududdudu  -3.604                                 1.45
101/010/002  ududdudu  -3.031                                 1.49
101/010/002  uududdud  -2.216                                 1.45
100/011/002  uuuddddu  0.122                                  1.51
100/011/002  udduduud  0.995                                  1.51
100/010/001  uddd      1.772                                  1.44
100/010/001  uuud      2.932                                  1.46
100/011/002  uduududd  3.444                                  1.50
100/011/002  udddduuu  3.911                                  1.51
100/011/002  uuuudddd  4.475                                  1.50
100/011/002  uudddduu  4.873                                  1.49
100/010/001  uddu      6.077                                  1.43
100/010/001  uudu      7.242                                  1.45
100/010/001  udud      7.302                                  1.44

The order that is called the lowest from here on, polymorph S8
ududdudu in 100/010/002

Heisenberg fit, E = −Σ J s·s′ over pairs of unit spins within 7.0 Å, polymorph S8: 21 orders, rms energy 9.433 meV, rms miss of an order that is left out 1.597 meV
pair   distance (Å)  pairs a cell  J (meV)  error (meV)
Co–Co  3.65–3.65     1             -1.853   0.275
Co–Co  4.03–4.03     1             -0.171   0.300
Co–Co  5.48–5.48     1             0.547    0.305
Co–Co  6.16–6.16     1             3.702    0.306
Co–Co  6.61–6.61     1             4.344    0.319
Co–Co  6.64–6.64     1             0.669    0.319
Co–Co  6.83–6.83     1             -0.030   0.289

Our DFT code, HSE06, polymorph S8, the lowest order, run in supercell 100/010/002
Crystal: 80 atoms, lattice volume = 2166.038 Å³
Magnetization: 0.0000 μB (392.0000 up, 392.0000 down)
Absolute magnetization: 16.8461 μB (∫|ρ↑−ρ↓|, with the PAW one-centre terms)
E sigma→0 (E₀):  -183719.390323 eV

Our DFT code, HSE06, polymorph S8, a rival (uuuu in 100/010/001), run in supercell 100/010/002
Crystal: 80 atoms, lattice volume = 2166.038 Å³
Magnetization: 16.0000 μB (400.0000 up, 384.0000 down)
Absolute magnetization: 17.1726 μB (∫|ρ↑−ρ↓|, with the PAW one-centre terms)
E sigma→0 (E₀):  -183719.369080 eV

That rival above the lowest order, polymorph S8. It is the closest among the orders that fit one supercell with the lowest, kept their moments before the hybrid and differ from it in the fitted pairs' alignments. The hybrid's difference is rounded to a hundredth of a meV
functional  meV a primitive cell
r²SCAN+U    3.604
HSE06       10.620
other orders that lie below that rival in r²SCAN+U and weren't run in HSE06: 2, the nearest within 0.574 meV of the lowest
in the hybrid's run of the lowest order and of the rival, some moments turned over or changed size, so its difference can't be relied on to rank these two orders

Classical Monte Carlo on the fitted couplings, without anisotropy, polymorph S8. The order parameter m is the root of the spins' share in their strongest wavevector, and the other columns are the largest cell's. χ is from the net moment's mean square with nothing subtracted, so in a cell with a net moment it grows with the cell
T (K)  m, 576 spins  m, 1536 spins  m, 4000 spins  C (k_B a spin)  χ (μB/T a spin)  net moment / saturation  wavevector
1.58   0.877         0.880          0.880          1.06            0.115            0.006                    0 0 0.5
2      0.834         0.837          0.847          1.11            0.122            0.007                    0 0 0.5
2.59   0.800         0.764          0.788          0.91            0.111            0.007                    0 0 0.5
3.43   0.690         0.725          0.735          0.98            0.111            0.009                    0 0 0.5
4.55   0.577         0.638          0.640          1.03            0.117            0.010                    0 0 0.5
5.63   0.509         0.499          0.501          1.10            0.103            0.011                    0 0 0.5
7.47   0.411         0.330          0.266          1.09            0.109            0.013                    0 0 0.5
9.92   0.291         0.200          0.132          0.84            0.0903           0.013                    0.1 0 0.5
12.3   0.225         0.152          0.102          0.75            0.0971           0.015                    0.3 0 0.5

Peaks in that Monte Carlo, polymorph S8
spins  peak of m's variance (K)  maximum of smoothed C (K)  its height (k_B a spin)
576    3.7                       3.43                       1.17
1536   5.57                      3.2                        1.15
4000   5.24                      1.11                       1.12
peak of m's variance for 8 sets of couplings drawn from the fit's errors, each cooled through half as many temperatures, 576 spins (K): 7.75, 5.54, 3.4, 9.26, 5.46, 6.4, 7.95, 5.31
their standard deviation (K): 1.86
m at the lowest temperature (0.674 K), from the smallest cell to the largest: 0.948, 0.948, 0.948
the largest cell's strongest wavevector at the 31 temperatures below the peak: 0 0 0.5 at 31
its highest m there: 0.948

The lowest order after its own relaxation in r²SCAN+U+D4, polymorph S8. A supercell has its own k-mesh, so this energy doesn't compare with the primitive cell's
state         atoms  volume (Å³ an atom)  space group  E (eV)         gap (eV)  moments (μB)
lowest order  80     27.075               P1           -184101.34828  1.453     Co +1.91,-1.32,+2.73,-2.67,-1.91,+1.32,-2.73,+2.67



Our DFT code, the lowest of the runs with spin–orbit coupling, polymorph S8. Fully relativistic potentials give this energy a zero of its own.
  R²SCAN+U gives a shell that isn't half full too little orbital moment, in an f shell by several times, so its orbital and total
  moments here are unreliable
Magnetization: |M| = 0.0000 μB,  M = (-0.0000, -0.0000, +0.0000) μB
E sigma→0 (E₀):  -184006.990467 eV
--- Hubbard shell moments (per corrected site; Tr N in electrons; μ in μ_B) ---
  shell 0 (Co): Tr N=7.6493  μ_S=(+1.4115, -0.0000, +1.4119)  μ_L=(+0.0721, -0.0064, +0.0750)  μ=(+1.4836, -0.0064, +1.4869)
  shell 1 (Co): Tr N=7.9280  μ_S=(-0.9572, -0.0000, -0.9573)  μ_L=(-0.0433, +0.0013, -0.0436)  μ=(-1.0005, +0.0013, -1.0009)
  shell 2 (Co): Tr N=7.1794  μ_S=(+1.9778, -0.0000, +1.9779)  μ_L=(+0.0695, -0.0025, +0.0750)  μ=(+2.0473, -0.0025, +2.0529)
  shell 3 (Co): Tr N=7.1981  μ_S=(-1.9604, +0.0000, -1.9604)  μ_L=(-0.0740, -0.0015, -0.0715)  μ=(-2.0344, -0.0015, -2.0318)
  shell 4 (Co): Tr N=7.6493  μ_S=(-1.4115, +0.0000, -1.4119)  μ_L=(-0.0721, +0.0064, -0.0750)  μ=(-1.4836, +0.0064, -1.4869)
  (the other shells' lines are left out)

Our DFT code, high-frequency dielectric response in HSE06, polymorph S8
The run left the spins that it started with, so it sets no share of exact exchange, and the final method is HSE06+D4.


The lowest order's own cell after that relaxation, and its moments over 0.3 μB, polymorph S8. Some moments turned over or were lost in that relaxation, so this is no longer the lowest order
a =  10.3996   0.0838  -0.0450  (Å; length 10.400)
b =  -4.1441   9.8849   0.0920  (Å; length 10.719)
c =   1.1029   0.9502  20.1126  (Å; length 20.165)
element  fractional position   moment (μB)
Co       0.7300 0.4871 0.1215  +1.80
Co       0.3197 0.0068 0.0588  +2.64
Co       0.0487 0.7626 0.1762  -2.58
Co       0.2300 0.9871 0.6215  -1.80
Co       0.8197 0.5068 0.5588  -2.64
Co       0.5487 0.2626 0.6762  +2.58

Our DFT code, HSE06+D4, polymorph S8: the lowest order once more, with slower mixing and whole bands filled, since none of the final hybrid runs ended in it. It is on the structure that r²SCAN+U+D4 relaxed, at 500 eV and on a 2×1×1 k-mesh
Crystal: 80 atoms, lattice volume = 2166.039 Å³
Magnetization: 0.0000 μB (392.0000 up, 392.0000 down)
Absolute magnetization: 16.8465 μB (∫|ρ↑−ρ↓|, with the PAW one-centre terms)
E sigma→0 (E₀):  -183735.846885 eV
gap on that mesh (eV): 2.322
element  moment in r²SCAN+U (μB)  in HSE06 (μB)
Co       +1.91                    +1.88
Co       -1.32                    -0.04
Co       +2.73                    +2.66
Co       -2.67                    -2.60
Co       -1.91                    -1.88
Co       +1.32                    +0.04
Co       -2.73                    -2.66
Co       +2.67                    +2.60
runs in which some moments turned over or changed size, to under a third, and which so ended in another state than they started in: this one

Starting structure, polymorph S22, from a relaxation in r²SCAN+rVV10 that didn't meet its tolerances
atoms  volume (Å³ an atom)
40     25.056

Our DFT code, linear response in r²SCAN+U, polymorph S22, in a first state, with U in = Co 4.0 eV, cell repeated 1×1×1
Crystal: 40 atoms, lattice volume = 1002.260 Å³
Co (atom 24 and its equivalents): n₀ = 7.2488, χ₀ = -0.0867 eV⁻¹, χ = -0.0639 eV⁻¹, U = 4.109 eV
Co (atom 25 and its equivalents): n₀ = 8.0696, χ₀ = -0.4547 eV⁻¹, χ = -0.0974 eV⁻¹, U = 8.071 eV
Co (atom 26 and its equivalents): n₀ = 7.2266, χ₀ = -0.0766 eV⁻¹, χ = -0.0590 eV⁻¹, U = 3.887 eV
Co (atom 27 and its equivalents): n₀ = 8.1747, χ₀ = -0.5114 eV⁻¹, χ = -0.0930 eV⁻¹, U = 8.801 eV

Our DFT code, linear response in r²SCAN+U, polymorph S22, in the lowest state of an earlier search, with U in = Co 6.22 eV, cell repeated 1×1×1
Crystal: 40 atoms, lattice volume = 1002.260 Å³
Co (atom 24 and its equivalents): n₀ = 7.1972, χ₀ = -0.0622 eV⁻¹, χ = -0.0492 eV⁻¹, U = 4.263 eV
Co (atom 25 and its equivalents): n₀ = 7.9875, χ₀ = -0.2908 eV⁻¹, χ = -0.0948 eV⁻¹, U = 7.111 eV
Co (atom 26 and its equivalents): n₀ = 7.1781, χ₀ = -0.0545 eV⁻¹, χ = -0.0446 eV⁻¹, U = 4.080 eV
Co (atom 27 and its equivalents): n₀ = 8.1004, χ₀ = -0.3853 eV⁻¹, χ = -0.1043 eV⁻¹, U = 6.994 eV

Our DFT code, linear response in r²SCAN+U, polymorph S22, in the lowest state of the search below, with U in = Co 5.61 eV, cell repeated 1×1×1
Crystal: 40 atoms, lattice volume = 1002.260 Å³
Co (atom 24 and its equivalents): n₀ = 7.2103, χ₀ = -0.0681 eV⁻¹, χ = -0.0527 eV⁻¹, U = 4.299 eV
Co (atom 25 and its equivalents): n₀ = 8.0147, χ₀ = -0.3342 eV⁻¹, χ = -0.0987 eV⁻¹, U = 7.145 eV
Co (atom 26 and its equivalents): n₀ = 7.1905, χ₀ = -0.0598 eV⁻¹, χ = -0.0479 eV⁻¹, U = 4.130 eV
Co (atom 27 and its equivalents): n₀ = 8.1574, χ₀ = -0.4488 eV⁻¹, χ = -0.1024 eV⁻¹, U = 7.534 eV

U by element, polymorph S22. The U used comes from the state before the last search, as the mean over that element's sites, and the last column is how far it moves when recalculated in that search's lowest state
element  U used (eV)  from             change (eV)
Co       5.61         linear response  0.17

Occupation-matrix control in r²SCAN+U, polymorph S22, Co with 7 electrons on two of the cell's four Co ions, over which the whole cell's energy is shared, while the others start as they last ended: 12 of 12 starts converged (the shell has 10 high-spin fillings), and the lowest 10 are listed
start                            above lowest (eV an ion)  gap (eV)  moments (μB)
↑ z2 xz yz x2-y2 xy, ↓ xz x2-y2  0.0000                    2.00      Co |m| 0.61 to 2.70 Ga |m| 0.00 to 0.10
↑ z2 xz yz x2-y2 xy, ↓ z2 xz     0.0000                    2.00      Co |m| 0.61 to 2.70 Ga |m| 0.00 to 0.10
↑ z2 xz yz x2-y2 xy, ↓ xz xy     0.0000                    2.00      Co |m| 0.61 to 2.70 Ga |m| 0.00 to 0.10
↑ z2 xz yz x2-y2 xy, ↓ z2 yz     0.0000                    2.00      Co |m| 0.61 to 2.70 Ga |m| 0.00 to 0.10
↑ z2 xz yz x2-y2 xy, ↓ yz xy     0.0000                    2.00      Co |m| 0.61 to 2.70 Ga |m| 0.00 to 0.10
↑ z2 xz yz x2-y2 xy, ↓ x2-y2 xy  0.0000                    2.00      Co |m| 0.61 to 2.70 Ga |m| 0.00 to 0.10
↑ z2 xz yz x2-y2 xy, ↓ yz x2-y2  0.3082                    1.99      Co |m| 0.61 to 2.72 Ga |m| 0.00 to 0.10
↑ z2 xz yz x2-y2 xy, ↓ z2 x2-y2  0.4457                    2.00      Co |m| 0.61 to 2.75 Ga |m| 0.00 to 0.10
↑ z2 xz yz x2-y2 xy, ↓ xz yz     0.4461                    1.99      Co |m| 0.58 to 2.70 Ga |m| 0.00 to 0.10
↑ z2 xz yz x2-y2 xy, ↓ z2 xy     0.6448                    1.98      Co |m| 0.63 to 2.75 Ga |m| 0.00 to 0.10
